# Powder patterns and thermal motion: NaB4SbF16, polymorph F1

DFT here is VASP in r²SCAN+rVV10.

The nominal charges in NaB4SbF16 are Na +1, B +3, Sb +3 and F -1.

Conventional cell of polymorph F1 at 300 K, from DFT's static cell and the learned potential's expansion by zero-point and thermal motion together
Polymorph F1's values are those of ordering F1-1 (P1, 44 atoms) alone. It stands for 100% of the weight at 300 K, which is its own and that of any other orderings that weren't calculated and are assigned to it. It is periodic, so disorder among the sites isn't included.
| Space group | a (Å) | b | c | α (°) | β | γ |
| --- | --- | --- | --- | --- | --- | --- |
| P1 | 4.756 | 10.949 | 11.866 | 68.1 | 90.0 | 77.5 |

Its highest X-ray peaks from 2θ = 3.1° to 70°, simulated for a wavelength of 1.5406 Å and lines 0.12° wide, each given by the reflection that adds the most at its top, and how far the learned potential's own cell would shift that
| h k l | d (Å) | 2θ (°) | Peak's height (highest = 100) | Shift in 2θ (°) |
| --- | --- | --- | --- | --- |
| 0 1 0 | 9.881 | 8.94 | 100 | −0.11 |
| 0 1 2 | 5.831 | 15.18 | 48 | −0.11 |
| 0 0 2 | 5.485 | 16.15 | 43 | −0.07 |
| 1 0 −1 | 4.404 | 20.15 | 68 | −0.37 |
| 1 0 1 | 4.132 | 21.49 | 94 | −0.36 |
| −1 2 1 | 3.180 | 28.04 | 47 | −0.46 |

Mean square displacements in F1 at 300 K, in the learned potential (Å²)
| B | F | Na | Sb |
| --- | --- | --- | --- |
| 0.0209 | 0.0359 | 0.0306 | 0.0152 |

Limits and warnings
Texture, absorption, anomalous scattering and diffuse scattering are left out.
Each ordering is periodic, so lines that come only from its order would be weaker, broader or absent in a disordered sample.
Neutrons are strongly absorbed by natural B, and that absorption is left out.
With the force constants interpolated between the supercell's own wave vectors, F1 has imaginary modes down to 0.39i THz, which are left out of any sum that meets them. At q = (−1/17, −1/17, −1/17) in the conventional cell's reciprocal axes, interpolation gives 0.39i THz, and a supercell that holds that wave vector gives 0.23 THz. So that mode is an artefact of the interpolation. False softness tends to overstate the atoms' thermal motion, and makes other values that hang on the lowest modes less sure.
In F1 51% of the rms force at 300 K isn't harmonic, so its values at that temperature and above are rough.
For Na in F1 42% of the rms force isn't harmonic at 100 K, so that element's motion is rough from there.
No separate long-range electric term is added to the phonons, so the splitting of longitudinal from transverse optical modes is missing at Γ and rough near it.
